# A search for the first reaction for S192: CaSm5Po4P3

Its self-consistent runs, the preliminary ones and those for corrections included. Energies and band edges depend on the program, functional, cutoff and k-points. VASP's pressures are less well converged than its energies
| Program | Functional | Cutoff (eV) | Cell | Å³/atom | k-points | Energy (eV) | Pressure (GPa) | Largest force (eV/Å) |
| --- | --- | --- | --- | --- | --- | --- | --- | --- |
| VASP | r2scan+rvv10 (spin) | 500 | Ca1Po1 | 34.998 | 8 | −73.74196 |  | 0.0000 |
| VASP | r2scan+rvv10 | 600 | Ca1Po1 | 34.303 | 8 | −73.75311 | 0.110 | 0.0000 |
| VASP | r2scan+rvv10 | 600 | Ca1Po1 | 34.303 | 20 | −73.77820 | −0.017 | 0.0000 |
| VASP | r2scan+rvv10 (spin, 4f in the core) | 500 | Sm4Po10 | 34.760 | 9 | −720.53713 |  | 0.3759 |
| VASP | r2scan+rvv10 (4f in the core) | 600 | Sm4Po10 | 33.515 | 9 | −720.71475 | 0.008 | 0.0084 |
| VASP | r2scan+rvv10 (4f in the core) | 600 | Sm4Po10 | 33.515 | 36 | −720.82218 | −0.042 | 0.1371 |
| VASP | r2scan+rvv10 (spin, 4f in the core) | 500 | Ca1Sm2Po4 | 37.596 | 10 | −315.79122 |  | 0.3014 |
| VASP | r2scan+rvv10 (4f in the core) | 600 | Ca1Sm2Po4 | 37.821 | 10 | −315.84702 | −0.001 | 0.0035 |
| VASP | r2scan+rvv10 (4f in the core) | 600 | Ca1Sm2Po4 | 37.821 | 36 | −315.99578 | −0.251 | 0.0109 |
| VASP | r2scan+rvv10 (4f in the core) | 600 | Ca1Sm2Po4 | 37.821 | 28 | −315.99528 | −0.251 | 0.0107 |
| VASP | r2scan+rvv10 (spin, 4f in the core) | 500 | P6Po2Sm8 | 26.478 | 5 | −435.04980 |  | 0.3119 |
| VASP | r2scan+rvv10 (4f in the core) | 600 | P6Po2Sm8 | 26.295 | 5 | −435.10162 | 0.016 | 0.0079 |
| VASP | r2scan+rvv10 (spin, 4f in the core) | 500 | P6Po2Sm8 | 26.295 | 20 | −435.24084 |  | 0.0842 |
| VASP | r2scan+rvv10 (4f in the core) | 500 | P6Po2Sm8 | 26.295 | 20 | −435.24084 |  | 0.0824 |
| VASP | r2scan+rvv10 (4f in the core) | 600 | P6Po2Sm8 | 26.295 | 28 | −435.24898 | −0.010 | 0.0672 |
| VASP | r2scan+rvv10 (spin, 4f in the core) | 500 | Ca2Sm3Po6 | 37.054 | 8 | −480.70213 |  | 0.0879 |
| VASP | r2scan+rvv10 (4f in the core) | 600 | Ca2Sm3Po6 | 35.686 | 10 | −480.88754 | −0.004 | 0.0162 |
| VASP | r2scan+rvv10 (4f in the core) | 600 | Ca2Sm3Po6 | 35.686 | 39 | −480.85935 | 0.030 | 0.0168 |
| VASP | r2scan+rvv10 (spin, 4f in the core) | 500 | Sm8P8Po8 | 26.945 | 6 | −805.06846 |  | 0.6724 |
| VASP | r2scan+rvv10 (4f in the core) | 600 | Sm8P8Po8 | 26.917 | 6 | −805.39613 | 0.016 | 0.0296 |
| VASP | r2scan+rvv10 (4f in the core) | 600 | Sm8P8Po8 | 26.917 | 22 | −805.42006 | 0.009 | 0.0400 |
| VASP | r2scan+rvv10 (spin, 4f in the core) | 500 | Sm8P8Po8 | 26.917 | 16 | −805.37754 |  | 0.0393 |
| VASP | r2scan+rvv10 (4f in the core) | 500 | Sm8P8Po8 | 26.917 | 16 | −805.37754 |  | 0.0398 |
| VASP | r2scan+rvv10 (4f in the core) | 600 | Sm8P8Po8 | 26.917 | 27 | −805.41850 | 0.020 | 0.0361 |
| VASP | r2scan+rvv10 (spin, 4f in the core) | 500 | P2Sm3Po1 | 27.091 | 7 | −175.44936 |  | 0.5604 |
| VASP | r2scan+rvv10 (4f in the core) | 600 | P2Sm3Po1 | 26.915 | 10 | −175.48736 | −0.012 | 0.0027 |
| VASP | r2scan+rvv10 (spin, 4f in the core) | 500 | P2Sm3Po1 | 26.915 | 19 | −175.51288 |  | 0.1064 |
| VASP | r2scan+rvv10 (4f in the core) | 500 | P2Sm3Po1 | 26.915 | 19 | −175.51288 |  | 0.1045 |
| VASP | r2scan+rvv10 (4f in the core) | 600 | P2Sm3Po1 | 26.915 | 50 | −175.53329 | −0.048 | 0.0957 |
| VASP | r2scan+rvv10 (spin, 4f in the core) | 500 | Sm4Po8 | 32.878 | 8 | −602.37944 |  | 0.7345 |
| VASP | r2scan+rvv10 (4f in the core) | 600 | Sm4Po8 | 32.754 | 10 | −602.80532 | −0.027 | 0.0142 |
| VASP | r2scan+rvv10 (spin, 4f in the core) | 500 | Sm4Po8 | 32.754 | 20 | −602.57513 |  | 0.0454 |
| VASP | r2scan+rvv10 (4f in the core) | 500 | Sm4Po8 | 32.754 | 20 | −602.57513 |  | 0.0462 |
| VASP | r2scan+rvv10 (4f in the core) | 600 | Sm4Po8 | 32.754 | 28 | −602.59196 | 0.090 | 0.0674 |
| VASP | r2scan+rvv10 (spin, 4f in the core) | 500 | Sm2Po1P1 | 28.692 | 8 | −133.30987 |  | 0.5239 |
| VASP | r2scan+rvv10 (4f in the core) | 600 | Sm2Po1P1 | 28.274 | 10 | −133.35822 | 0.003 | 0.0029 |
| VASP | r2scan+rvv10 (spin, 4f in the core) | 500 | Sm2Po1P1 | 28.274 | 35 | −133.36045 |  | 0.0420 |
| VASP | r2scan+rvv10 (4f in the core) | 500 | Sm2Po1P1 | 28.274 | 35 | −133.36045 |  | 0.0420 |
| VASP | r2scan+rvv10 (4f in the core) | 600 | Sm2Po1P1 | 28.274 | 132 | −133.36176 | 0.023 | 0.0550 |
| VASP | r2scan+rvv10 (spin, 4f in the core) | 500 | Sm8Po12 | 34.213 | 6 | −969.17163 |  | 0.0949 |
| VASP | r2scan+rvv10 (4f in the core) | 600 | Sm8Po12 | 33.945 | 8 | −969.32687 | −0.016 | 0.0301 |
| VASP | r2scan+rvv10 (spin, 4f in the core) | 500 | Sm8Po12 | 33.945 | 15 | −969.31207 |  | 0.0536 |
| VASP | r2scan+rvv10 (4f in the core) | 500 | Sm8Po12 | 33.945 | 15 | −969.31207 |  | 0.0531 |
| VASP | r2scan+rvv10 (4f in the core) | 600 | Sm8Po12 | 33.945 | 24 | −969.37656 | 0.001 | 0.0523 |
| VASP | r2scan+rvv10 (spin, 4f in the core) | 500 | Ca2Sm4Po8 | 33.331 | 5 | −631.60295 |  | 0.0773 |
| VASP | r2scan+rvv10 (4f in the core) | 600 | Ca2Sm4Po8 | 32.711 | 4 | −631.59483 | −0.015 | 0.0074 |
| VASP | r2scan+rvv10 (4f in the core) | 600 | Ca2Sm4Po8 | 32.711 | 9 | −631.71239 | −0.024 | 0.0215 |
| VASP | r2scan+rvv10 (spin, 4f in the core) | 500 | Sm8Po12 | 38.724 | 4 | −969.09400 |  | 0.3369 |
| VASP | r2scan+rvv10 (4f in the core) | 600 | Sm8Po12 | 38.600 | 4 | −969.30859 | −0.012 | 0.0141 |
| VASP | r2scan+rvv10 (4f in the core) | 600 | Sm8Po12 | 38.600 | 18 | −969.31090 | −0.016 | 0.0277 |
| VASP | r2scan+rvv10 (4f in the core) | 600 | Sm8Po12 | 38.600 | 11 | −969.31038 | −0.016 | 0.0274 |
| VASP | r2scan+rvv10 (spin) | 500 | Si10O16 | 19.037 | 7 | −242.55733 |  | 0.3786 |
| VASP | r2scan+rvv10 | 600 | Si10O16 | 17.420 | 6 | −242.94648 | 0.138 | 0.3562 |
| VASP | r2scan+rvv10 | 600 | Si10O16 | 17.181 | 7 | −242.96247 | 0.023 | 0.0313 |
| VASP | r2scan+rvv10 | 600 | Si10O16 | 17.181 | 26 | −242.96264 | 0.024 | 0.0307 |
| VASP | r2scan+rvv10 (spin) | 500 | Si12O26 | 24.976 | 4 | −353.94019 |  | 2.5350 |
| VASP | r2scan+rvv10 (spin) | 600 | Si12O26 | 21.150 | 4 | −354.51966 | 0.027 | 0.0436 |
| VASP | r2scan+rvv10 (spin) | 600 | Si12O26 | 21.056 | 4 | −354.51937 | 0.041 | 0.0279 |
| VASP | r2scan+rvv10 | 500 | Si12O26 | 21.056 | 4 | −350.91809 |  | 1.7689 |
| VASP | r2scan+rvv10 (spin) | 500 | Si12O26 | 21.056 | 4 | −354.54050 |  | 0.0288 |
| VASP | r2scan+rvv10 (spin) | 500 | Si12O26 | 21.056 | 4 | −354.53528 |  | 0.0331 |
| VASP | r2scan+rvv10 (spin) | 500 | Si12O26 | 21.056 | 4 | −354.53626 |  | 0.0249 |
| VASP | r2scan+rvv10 (spin) | 500 | Si12O26 | 21.056 | 4 | −354.53797 |  | 0.0315 |
| VASP | r2scan+rvv10 (spin) | 600 | Si12O26 | 21.056 | 13 | −354.51963 | 0.029 | 0.0276 |
| VASP | r2scan+rvv10 (spin) | 500 | Si12O26 | 24.976 | 7 | −353.94161 |  | 2.5230 |
| VASP | r2scan+rvv10 (spin) | 500 | Si12O26 | 24.976 | 7 | −353.94156 |  | 2.5224 |
| VASP | r2scan+rvv10 (spin) | 500 | Si12O26 | 24.976 | 7 | −353.94225 |  | 2.5099 |
| VASP | r2scan+rvv10 (spin) | 500 | Si12O26 | 24.976 | 7 | −353.94170 |  | 2.5090 |
| VASP | r2scan+rvv10 (spin) | 600 | Si12O26 | 21.124 | 4 | −354.51596 | −0.028 | 0.0373 |
| VASP | r2scan+rvv10 (spin) | 600 | Si12O26 | 21.047 | 4 | −354.51526 | 0.024 | 0.0096 |
| VASP | r2scan+rvv10 (spin) | 500 | Si3O6 | 12.652 | 13 | −88.07432 |  | 0.0494 |
| VASP | r2scan+rvv10 | 600 | Si3O6 | 12.206 | 7 | −88.09408 | −0.076 | 0.0245 |
| VASP | r2scan+rvv10 | 600 | Si3O6 | 12.206 | 27 | −88.09413 | −0.070 | 0.0245 |
| VASP | r2scan+rvv10 (spin) | 500 | Si3O6 | 12.651 | 13 | −88.07486 |  | 0.0478 |
| VASP | r2scan+rvv10 | 600 | Si3O6 | 12.202 | 7 | −88.09402 | −0.085 | 0.0251 |
| VASP | r2scan+rvv10 | 600 | Si3O6 | 12.202 | 27 | −88.09407 | −0.088 | 0.0248 |
| VASP | r2scan+rvv10 (spin) | 500 | Si6O12 | 12.727 | 9 | −176.09849 |  | 0.1143 |
| VASP | r2scan+rvv10 | 600 | Si6O12 | 12.127 | 9 | −176.16786 | 0.059 | 0.0090 |
| VASP | r2scan+rvv10 | 600 | Si6O12 | 12.127 | 35 | −176.16774 | 0.035 | 0.0101 |
| VASP | r2scan+rvv10 (spin) | 500 | Si12P12 | 22.082 | 6 | −214.74128 |  | 0.0759 |
| VASP | r2scan+rvv10 | 600 | Si12P12 | 20.624 | 6 | −214.85172 | 0.009 | 0.0044 |
| VASP | r2scan+rvv10 | 600 | Si12P12 | 20.636 | 6 | −214.85175 | −0.002 | 0.0005 |
| VASP | r2scan+rvv10 | 600 | Si12P12 | 20.636 | 20 | −214.95437 | 0.011 | 0.0383 |
| VASP | r2scan+rvv10 (spin, 4f in the core) | 500 | Sm2Po1O2 | 20.857 | 12 | −145.08914 |  | 0.4577 |
| VASP | r2scan+rvv10 (4f in the core) | 600 | Sm2Po1O2 | 20.883 | 8 | −145.07409 | −0.044 | 0.0162 |
| VASP | r2scan+rvv10 (4f in the core) | 600 | Sm2Po1O2 | 20.883 | 30 | −145.13359 | −0.153 | 0.0220 |
| VASP | r2scan+rvv10 (spin, 4f in the core) | 500 | Sm8Po16 | 32.818 | 5 | −1204.67499 |  | 0.7028 |
| VASP | r2scan+rvv10 (4f in the core) | 600 | Sm8Po16 | 32.807 | 8 | −1205.21226 | −0.001 | 0.0236 |
| VASP | r2scan+rvv10 (spin, 4f in the core) | 500 | Sm8Po16 | 32.807 | 12 | −1205.14255 |  | 0.0324 |
| VASP | r2scan+rvv10 (4f in the core) | 500 | Sm8Po16 | 32.807 | 12 | −1205.14255 |  | 0.0327 |
| VASP | r2scan+rvv10 (4f in the core) | 600 | Sm8Po16 | 32.807 | 16 | −1205.22226 | 0.002 | 0.0361 |
| VASP | r2scan+rvv10 (spin, 4f in the core) | 500 | Sm8Po8O4 | 28.861 | 6 | −773.17651 |  | 0.6868 |
| VASP | r2scan+rvv10 (4f in the core) | 600 | Sm8Po8O4 | 28.809 | 6 | −773.38087 | 0.065 | 0.0300 |
| VASP | r2scan+rvv10 (4f in the core) | 600 | Sm8Po8O4 | 28.809 | 19 | −773.41789 | 0.044 | 0.0398 |
| VASP | r2scan+rvv10 (4f in the core) | 600 | Sm8Po8O4 | 28.809 | 14 | −773.42040 | 0.038 | 0.0403 |
| VASP | r2scan+rvv10 (spin, 4f in the core) | 500 | Sm8Si8P24 | 20.941 | 6 | −551.20430 |  | 0.4215 |
| VASP | r2scan+rvv10 (4f in the core) | 600 | Sm8Si8P24 | 20.442 | 6 | −551.48241 | 0.004 | 0.0160 |
| VASP | r2scan+rvv10 (4f in the core) | 600 | Sm8Si8P24 | 20.442 | 22 | −551.51631 | 0.024 | 0.0179 |
| VASP | r2scan+rvv10 (4f in the core) | 600 | Sm8Si8P24 | 20.442 | 12 | −551.51962 | 0.022 | 0.0243 |
| VASP | r2scan+rvv10 (spin, 4f in the core) | 500 | Sm8Po16 | 32.968 | 4 | −1204.67776 |  | 0.6147 |
| VASP | r2scan+rvv10 (4f in the core) | 600 | Sm8Po16 | 32.789 | 6 | −1205.21256 | 0.016 | 0.0158 |
| VASP | r2scan+rvv10 (spin, 4f in the core) | 500 | Sm8Po16 | 32.789 | 9 | −1205.14300 |  | 0.0327 |
| VASP | r2scan+rvv10 (4f in the core) | 500 | Sm8Po16 | 32.789 | 9 | −1205.14300 |  | 0.0336 |
| VASP | r2scan+rvv10 (4f in the core) | 600 | Sm8Po16 | 32.789 | 12 | −1205.22250 | 0.032 | 0.0384 |
| VASP | r2scan+rvv10 (spin, 4f in the core) | 500 | Sm2Po4 | 32.934 | 9 | −301.24265 |  | 0.0374 |
| VASP | r2scan+rvv10 (4f in the core) | 600 | Sm2Po4 | 32.668 | 12 | −301.32407 | 0.111 | 0.0243 |
| VASP | r2scan+rvv10 (spin, 4f in the core) | 500 | Sm2Po4 | 32.668 | 24 | −301.31883 |  | 0.0113 |
| VASP | r2scan+rvv10 (4f in the core) | 500 | Sm2Po4 | 32.668 | 24 | −301.31883 |  | 0.0100 |
| VASP | r2scan+rvv10 (4f in the core) | 600 | Sm2Po4 | 32.668 | 32 | −301.30455 | 0.244 | 0.0131 |
